# A search under pressure: GeRh8Au3

DFT here is VASP in r²SCAN+rVV10.

GeRh2 at 20 GPa, as DFT relaxed it:
Pnma; a 5.261, b 3.929, c 7.441, α 90.0, β 90.0, γ 90.0
Ge 4c 0.295 0.750 0.603
Rh 4c 0.969 0.750 0.209
Rh 4c 0.835 0.750 0.569
Ge has 10 neighbours at 2.43–2.85 Å; Rh has 13 neighbours at 2.43–2.85 Å.

VASP's OSZICAR for GeRh2 at 20 GPa, and the stress from its OUTCAR, to which the script adds a correction for the finite basis (the Pulay stress):
       N       E                     dE             d eps       ncg     rms          rms(c)
DAV:   1    -0.242564259354E+03   -0.24256E+03   -0.26071E+00 17607   0.147E+01    0.195E+00
DAV:   2    -0.242541803143E+03    0.22456E-01   -0.31440E-01 21024   0.528E+00    0.116E+00
DAV:   3    -0.242541855634E+03   -0.52491E-04   -0.31686E-02 21616   0.174E+00    0.930E-01
DAV:   4    -0.242542266454E+03   -0.41082E-03   -0.69594E-03 19951   0.116E+00    0.515E-01
DAV:   5    -0.242542437549E+03   -0.17109E-03   -0.54505E-03 21616   0.130E+00    0.321E-01
DAV:   6    -0.242541614137E+03    0.82341E-03   -0.12723E-03 20264   0.631E-01    0.161E-01
DAV:   7    -0.242541699764E+03   -0.85627E-04   -0.46457E-04 22056   0.133E-01    0.304E-02
DAV:   8    -0.242541701083E+03   -0.13190E-05   -0.20047E-05 13159   0.490E-02
   1 F= -.24254170E+03 E0= -.24252130E+03  d E =-.408074E-01
  in kB     191.08199   190.48838   189.88839     0.00000     0.00000     0.00000
  external pressure =      190.49 kB  Pullay stress =        0.00 kB

Au at 20 GPa, as DFT relaxed it:
Fm-3m; a 3.979, b 3.979, c 3.979, α 90.0, β 90.0, γ 90.0
Au 4a 0.000 0.000 0.000
Au has 12 neighbours at 2.81 Å.

VASP's OSZICAR for Au at 20 GPa, and the stress from its OUTCAR, to which the script adds a correction for the finite basis (the Pulay stress):
       N       E                     dE             d eps       ncg     rms          rms(c)
DAV:   1    -0.493526308519E+02   -0.49353E+02   -0.57928E-01  7984   0.126E+01    0.521E+00
DAV:   2    -0.493423128776E+02    0.10318E-01   -0.70375E-03  7904   0.151E+00    0.336E+00
DAV:   3    -0.493416640510E+02    0.64883E-03   -0.30490E-03  7920   0.825E-01    0.503E-01
DAV:   4    -0.493415442480E+02    0.11980E-03   -0.24575E-04  7672   0.425E-01    0.301E-02
DAV:   5    -0.493415530122E+02   -0.87642E-05   -0.12490E-05  6776   0.343E-02    0.218E-02
DAV:   6    -0.493415549159E+02   -0.19038E-05   -0.27334E-07  6232   0.125E-02    0.110E-03
DAV:   7    -0.493415549914E+02   -0.75455E-07   -0.74654E-08  3832   0.278E-03
   1 F= -.49341555E+02 E0= -.49341028E+02  d E =-.105464E-02
  in kB     199.01063   199.01063   199.01063     0.00000    -0.00000    -0.00000
  external pressure =      199.01 kB  Pullay stress =        0.00 kB

Rh at 20 GPa, as DFT relaxed it:
Fm-3m; a 3.715, b 3.715, c 3.715, α 90.0, β 90.0, γ 90.0
Rh 4b 0.500 0.000 0.000
Rh has 12 neighbours at 2.63 Å.

VASP's OSZICAR for Rh at 20 GPa, and the stress from its OUTCAR, to which the script adds a correction for the finite basis (the Pulay stress):
       N       E                     dE             d eps       ncg     rms          rms(c)
DAV:   1    -0.229041421011E+02   -0.22904E+02   -0.25614E-01  8696   0.809E+00    0.112E+00
DAV:   2    -0.229000259145E+02    0.41162E-02   -0.13599E-02  8888   0.189E+00    0.720E-01
DAV:   3    -0.228996078730E+02    0.41804E-03   -0.70166E-04  9256   0.318E-01    0.473E-01
DAV:   4    -0.228994332928E+02    0.17458E-03   -0.21310E-04  6912   0.196E-01    0.915E-02
DAV:   5    -0.228994324360E+02    0.85672E-06   -0.65857E-06  9032   0.238E-02    0.285E-02
DAV:   6    -0.228994356276E+02   -0.31916E-05   -0.18951E-06  6984   0.102E-02    0.552E-03
DAV:   7    -0.228994356993E+02   -0.71689E-07   -0.31855E-08  5256   0.187E-03
   1 F= -.22899436E+02 E0= -.22896641E+02  d E =-.558996E-02
  in kB     188.48983   188.48983   188.48983    -0.00000    -0.00000     0.00000
  external pressure =      188.49 kB  Pullay stress =        0.00 kB
